# Searches of neighbouring compositions: Co12PbO19

DFT here is VASP in r²SCAN+rVV10. “The potential” is a learned interatomic potential.

PbO, as DFT relaxed it:
P4/nmm (origin choice 1); a 3.985, b 3.985, c 5.025, α 90.0, β 90.0, γ 90.0
Pb 2c 0.500 0.000 0.236
O 2a 0.500 0.500 0.000
Pb has 4 O at 2.32 Å.

The relaxation of PbO on the coarser k-mesh, printed by the script:
step   energy/eV  volume/Å³  force/(eV/Å)  pressure/GPa  cycles
   1  -127.69711     84.921        0.1228        -0.824       8
   2   -127.7068     83.228        0.1306        -0.402      10
   3  -127.71627     79.609        0.0481         0.247      10
   4  -127.71657     79.813        0.0018         0.007      11

VASP's OSZICAR for PbO, on the final 6×6×5 k-mesh:
       N       E                     dE             d eps       ncg     rms          rms(c)
DAV:   1    -0.127782765932E+03   -0.12778E+03   -0.16720E+00  4128   0.115E+01    0.154E+00
DAV:   2    -0.127721828165E+03    0.60938E-01   -0.56727E-01  5248   0.476E+00    0.696E-01
DAV:   3    -0.127719608895E+03    0.22193E-02   -0.31322E-02  4032   0.145E+00    0.335E-01
DAV:   4    -0.127719691558E+03   -0.82663E-04   -0.67646E-03  4784   0.773E-01    0.940E-02
DAV:   5    -0.127719535563E+03    0.15599E-03   -0.10456E-03  4816   0.357E-01    0.335E-02
DAV:   6    -0.127719552171E+03   -0.16609E-04   -0.11076E-04  4112   0.795E-02    0.119E-02
DAV:   7    -0.127719550928E+03    0.12432E-05   -0.59169E-06  4224   0.252E-02    0.138E-03
DAV:   8    -0.127719551572E+03   -0.64421E-06   -0.41376E-07  2656   0.421E-03
   1 F= -.12771955E+03 E0= -.12771955E+03  d E =-.124709E-24

PbO2, as DFT relaxed it:
P42/mnm; a 4.964, b 4.964, c 3.413, α 90.0, β 90.0, γ 90.0
Pb 2a 0.000 0.000 0.000
O 4f 0.307 0.307 0.000
Pb has 6 O at 2.16–2.18 Å.

The relaxation of PbO2 on the coarser k-mesh, printed by the script:
step   energy/eV  volume/Å³  force/(eV/Å)  pressure/GPa  cycles
   1  -140.24211     85.017        0.0891         -1.02       9
   2  -140.24897     84.122        0.0162         0.037      10

VASP's OSZICAR for PbO2, on the final 7×5×5 k-mesh:
       N       E                     dE             d eps       ncg     rms          rms(c)
DAV:   1    -0.140243327415E+03   -0.14024E+03   -0.12698E+00  3360   0.169E+01    0.930E-01
DAV:   2    -0.140243872631E+03   -0.54522E-03   -0.63475E-02  4072   0.312E+00    0.488E-01
DAV:   3    -0.140244463064E+03   -0.59043E-03   -0.38542E-03  3472   0.813E-01    0.128E-01
DAV:   4    -0.140244632276E+03   -0.16921E-03   -0.42183E-04  3864   0.206E-01    0.272E-02
DAV:   5    -0.140244623291E+03    0.89850E-05   -0.53127E-05  3728   0.153E-01    0.839E-03
DAV:   6    -0.140244625646E+03   -0.23542E-05   -0.41159E-06  2448   0.214E-02    0.327E-03
DAV:   7    -0.140244624386E+03    0.12599E-05   -0.84932E-07  1736   0.114E-02
   1 F= -.14024462E+03 E0= -.14024462E+03  d E =-.158590E-05

O, as DFT relaxed it:
C2/m; a 5.628, b 3.272, c 4.215, α 90.0, β 121.6, γ 90.0
O 4i 0.521 0.500 0.156
O–O contacts of 1.21 Å.

The relaxation of O on the coarser k-mesh, printed by the script:
step  energy/eV  volume/Å³  force/(eV/Å)  pressure/GPa  cycles
   1    -11.602     37.096        1.6861          -3.3      19
   2   -11.6032     36.359        1.6812        -3.323      12
   3   -11.6108     32.084        1.4125         -2.62      13
   4  -11.61164     31.813        1.3278         3.004      12
   5  -11.62405     36.474        0.3525        -0.935      14
   6  -11.62739     34.811        0.1658        -0.515      12
   7  -11.62689     31.366        0.0635          0.44      13
   8  -11.63092     33.064        0.2554        -0.515      13
   9  -11.63252     32.194          0.31        -0.506      11
  10  -11.63317      32.34        0.2846         0.635      12
  11  -11.63546     32.888        0.1296        -0.302      12
  12  -11.63578     32.996        0.1049        -0.259      11
  13  -11.63597     33.188        0.0408        -0.013      12
  14  -11.63599     33.132        0.0681        -0.212      12
  15  -11.63602     33.067        0.0033        -0.077      12

VASP's OSZICAR for O, on the final 13×12×9 k-mesh:
       N       E                     dE             d eps       ncg     rms          rms(c)
DAV:   1     0.924235187546E+02    0.92424E+02   -0.59968E+03 53452   0.733E+02
DAV:   2    -0.907791549631E+01   -0.10150E+03   -0.86574E+02 66642   0.289E+02
DAV:   3    -0.157691580353E+02   -0.66912E+01   -0.65895E+01 77135   0.691E+01
DAV:   4    -0.158821616989E+02   -0.11300E+00   -0.11291E+00 70098   0.115E+01
DAV:   5    -0.158847937027E+02   -0.26320E-02   -0.26316E-02 74327   0.192E+00
DAV:   6    -0.158848735420E+02   -0.79839E-04   -0.79832E-04 71868   0.349E-01    0.607E+00
DAV:   7    -0.115517171239E+02    0.43332E+01   -0.76151E-01 62070   0.124E+01    0.411E+00
DAV:   8    -0.116418191329E+02   -0.90102E-01   -0.29687E-01 72993   0.553E+00    0.193E+00
DAV:   9    -0.116138669820E+02    0.27952E-01   -0.87754E-02 82262   0.281E+00    0.983E-01
DAV:  10    -0.116348087841E+02   -0.20942E-01   -0.29323E-02 63256   0.196E+00    0.320E-01
DAV:  11    -0.116356508221E+02   -0.84204E-03   -0.21245E-03 70067   0.524E-01    0.127E-01
DAV:  12    -0.116357506184E+02   -0.99796E-04   -0.32597E-04 62289   0.226E-01    0.687E-02
DAV:  13    -0.116358714025E+02   -0.12078E-03   -0.10593E-04 60684   0.107E-01    0.123E-02
DAV:  14    -0.116358758479E+02   -0.44454E-05   -0.63748E-06 76452   0.201E-02    0.783E-03
DAV:  15    -0.116358775286E+02   -0.16807E-05   -0.58867E-06 61994   0.245E-02    0.395E-03
DAV:  16    -0.116358774535E+02    0.75158E-07   -0.82432E-07 63200   0.829E-03
   1 F= -.11635877E+02 E0= -.11635877E+02  d E =-.857000E-19  mag=     2.0000

The lowest of them:
P1; a 5.652, b 9.783, c 13.842, α 72.6, β 89.3, γ 89.0
Co 0.027 0.166 0.832
Co 0.773 0.334 0.669
Co 0.532 0.159 0.828
Co 0.272 0.671 0.333
Co 0.024 0.504 0.503
Co 0.768 0.670 0.335
Co 0.520 0.499 0.498
Co 0.273 0.994 0.995
Co 0.022 0.836 0.168
Co 0.773 0.000 0.999
Co 0.523 0.835 0.165
Co 0.276 0.320 0.659
Pb 0.754 0.397 0.939
Pb 0.169 0.641 0.009
Pb 0.249 0.537 0.765
Pb 0.698 0.462 0.184
Pb 0.716 0.727 0.619
Pb 0.141 0.946 0.725
Pb 0.226 0.889 0.486
Pb 0.663 0.777 0.878
Pb 0.729 0.037 0.323
Pb 0.170 0.313 0.371
Pb 0.242 0.230 0.091
Pb 0.657 0.122 0.543
O 0.026 0.861 0.027
O 0.275 0.703 0.193
O 0.778 0.701 0.195
O 0.793 0.582 0.014
O 0.515 0.133 0.966
O 0.281 0.299 0.796
O 0.528 0.863 0.024
O 0.114 0.453 0.916
O 0.021 0.135 0.973
O 0.772 0.295 0.814
O 0.630 0.305 0.082
O 0.059 0.755 0.839
O 0.026 0.189 0.693
O 0.278 0.028 0.848
O 0.786 0.028 0.859
O 0.812 0.943 0.656
O 0.511 0.463 0.642
O 0.271 0.636 0.475
O 0.543 0.196 0.682
O 0.297 0.743 0.664
O 0.032 0.463 0.648
O 0.766 0.632 0.477
O 0.576 0.560 0.832
O 0.313 0.030 0.589
O 0.028 0.530 0.364
O 0.270 0.366 0.515
O 0.771 0.358 0.530
O 0.945 0.137 0.433
O 0.518 0.806 0.306
O 0.273 0.973 0.135
O 0.520 0.535 0.358
O 0.481 0.193 0.390
O 0.014 0.806 0.308
O 0.768 0.966 0.139
O 0.620 0.917 0.481
O 0.072 0.354 0.220
Co has 6 O at 1.85–1.99 Å; Pb has 4 to 7 O at 2.04–2.67 Å (uncounted ones from 2.52).

The lowest of them:
C2/m; a 4.861, b 8.414, c 5.951, α 90.0, β 106.0, γ 90.0
Co 2a 0.000 0.000 0.000
Co 4g 0.500 0.167 0.000
Pb 2d 0.500 0.000 0.500
O 8j 0.774 0.165 0.829
O 4i 0.279 0.000 0.828
Co has 6 O at 1.89–1.91 Å; Pb has 6 O at 2.47–2.48 Å.

The lowest of them:
P1; a 5.684, b 5.720, c 21.060, α 90.0, β 94.5, γ 119.7
Co 0.637 0.103 0.836
Co 0.885 0.725 0.616
Co 0.761 0.414 0.726
Co 0.948 0.256 0.962
Co 0.761 0.913 0.726
Co 0.541 0.053 0.588
Co 0.962 0.764 0.864
Co 0.261 0.913 0.727
Co 0.334 0.947 0.977
Co 0.229 0.396 0.645
Co 0.133 0.347 0.396
Co 0.257 0.657 0.285
Co 0.509 0.535 0.506
Co 0.255 0.157 0.286
Co 0.476 0.017 0.424
Co 0.759 0.156 0.286
Co 0.009 0.035 0.506
Co 0.789 0.674 0.367
Co 0.708 0.606 0.198
Co 0.009 0.535 0.506
Pb 0.308 0.437 0.844
Pb 0.610 0.564 0.033
Pb 0.336 0.901 0.146
Pb 0.994 0.227 0.127
O 0.577 0.072 0.680
O 0.831 0.980 0.891
O 0.055 0.031 0.674
O 0.337 0.959 0.887
O 0.945 0.755 0.773
O 0.612 0.590 0.674
O 0.468 0.795 0.778
O 0.057 0.589 0.675
O 0.713 0.860 0.558
O 0.827 0.418 0.890
O 0.897 0.551 0.128
O 0.159 0.860 0.558
O 0.912 0.238 0.778
O 0.715 0.417 0.559
O 0.465 0.238 0.778
O 0.193 0.377 0.553
O 0.073 0.316 0.240
O 0.305 0.211 0.455
O 0.562 0.295 0.239
O 0.859 0.211 0.455
O 0.441 0.997 0.332
O 0.090 0.831 0.236
O 0.964 0.040 0.339
O 0.567 0.829 0.236
O 0.209 0.607 0.997
O 0.303 0.654 0.454
O 0.825 0.694 0.460
O 0.428 0.553 0.126
O 0.406 0.482 0.338
O 0.205 0.157 0.005
O 0.963 0.482 0.338
O 0.688 0.135 0.017
Co has 4 to 6 O at 1.77–2.03 Å; Pb has 3 or 5 O at 2.18–2.72 Å (uncounted ones from 2.68).

The lowest of them:
P1; a 5.645, b 7.131, c 8.914, α 82.8, β 90.0, γ 78.6
Co 0.345 0.819 0.076
Co 0.755 0.184 0.629
Co 0.362 0.753 0.530
Co 0.599 0.789 0.799
Co 0.181 0.470 0.283
Co 0.023 0.103 0.304
Co 0.841 0.826 0.075
Co 0.203 0.388 0.560
Co 0.860 0.750 0.528
Co 0.107 0.778 0.803
Co 0.685 0.458 0.309
Co 0.524 0.103 0.304
Pb 0.708 0.385 0.972
Pb 0.247 0.220 0.906
O 0.399 0.534 0.420
O 0.244 0.220 0.406
O 0.391 0.656 0.919
O 0.143 0.622 0.643
O 0.557 0.949 0.955
O 0.950 0.358 0.192
O 0.458 0.275 0.689
O 0.642 0.629 0.646
O 0.081 0.876 0.426
O 0.122 0.700 0.173
O 0.290 0.033 0.185
O 0.747 0.207 0.413
O 0.469 0.359 0.191
O 0.069 0.945 0.951
O 0.825 0.910 0.684
O 0.878 0.660 0.920
O 0.627 0.694 0.181
O 0.004 0.276 0.689
O 0.319 0.906 0.688
O 0.579 0.874 0.426
O 0.933 0.533 0.421
O 0.791 0.036 0.184
Co has 4 or 6 O at 1.78–2.00 Å; Pb has 4 or 5 O at 2.31–2.65 Å.

The lowest of them:
R-3; a 4.784, b 4.784, c 59.488, α 90.0, β 90.0, γ 120.0
Co 6c 0.000 0.000 0.224
Co 6c 0.667 0.333 0.259
Co 6c 0.333 0.667 0.227
Co 6c 0.000 0.000 0.265
Co 6c 0.333 0.667 0.294
Co 6c 0.000 0.000 0.330
Co 6c 0.667 0.333 0.301
Pb 6c 0.667 0.333 0.188
O 18f 0.292 0.949 0.208
O 18f 0.692 0.001 0.244
O 18f 0.667 0.636 0.280
O 18f 0.032 0.666 0.315
Co has 6 O at 1.80–1.95 Å; Pb has 3 O at 2.18 Å.

The lowest states of the two searches for Co9PbO15, in the potential:
group  atoms  Å³/atom  meV/atom
P1        50     9.00       0.0
P1        50     9.00       0.0
P1        50     9.07       1.6
P1        50     9.07       1.6
P1        50     9.00       2.1
P1        50     8.98       2.1
P1        50     8.99       2.4
P1        50     9.01       2.7
P1        50     9.01       3.1
P1        50     9.00       3.1
P1        50     9.00       3.1
P1        50     9.05       3.1

The lowest of them:
P1; a 7.124, b 8.487, c 8.620, α 80.6, β 70.3, γ 66.6
Co 0.457 0.946 0.357
Co 0.369 0.642 0.418
Co 0.114 0.374 0.589
Co 0.674 0.244 0.207
Co 0.024 0.160 0.972
Co 0.968 0.843 0.018
Co 0.716 0.565 0.179
Co 0.272 0.450 0.817
Co 0.625 0.374 0.578
Co 0.315 0.758 0.785
Co 0.874 0.645 0.416
Co 0.225 0.571 0.180
Co 0.921 0.958 0.383
Co 0.472 0.833 0.015
Co 0.828 0.756 0.786
Co 0.768 0.443 0.816
Co 0.527 0.167 0.981
Co 0.074 0.032 0.614
Pb 0.533 0.052 0.636
Pb 0.142 0.245 0.239
O 0.487 0.483 0.237
O 0.277 0.141 0.547
O 0.325 0.467 0.581
O 0.485 0.141 0.208
O 0.909 0.024 0.156
O 0.699 0.191 0.428
O 0.083 0.682 0.844
O 0.893 0.331 0.140
O 0.264 0.742 0.020
O 0.067 0.344 0.818
O 0.512 0.243 0.765
O 0.295 0.393 0.034
O 0.702 0.874 0.433
O 0.506 0.528 0.757
O 0.530 0.837 0.786
O 0.670 0.545 0.416
O 0.111 0.439 0.370
O 0.885 0.586 0.642
O 0.297 0.076 0.021
O 0.107 0.724 0.359
O 0.126 0.034 0.386
O 0.087 0.980 0.836
O 0.707 0.618 0.960
O 0.486 0.770 0.231
O 0.886 0.287 0.635
O 0.926 0.663 0.180
O 0.729 0.261 0.972
O 0.879 0.930 0.622
O 0.308 0.816 0.568
O 0.705 0.921 0.960
Co has 6 O at 1.83–2.20 Å; Pb has 6 O at 2.04–2.24 Å.

The lowest states of the two searches for Co11PbO17, in the potential:
group  atoms  Å³/atom  meV/atom
P1        29     9.49       0.0
P1        29     9.65       0.1
P1        29     9.71       3.4
P1        58     9.54       6.0
P1        29     9.42      10.1
P1        29     9.93      10.1
P1        58     9.82      20.6
P1        58     9.92      21.9
P1        58     9.97      24.0
P1        58    10.02      26.8
P1        58     9.92      27.2
P1        58     9.90      28.3

The lowest of them:
P1; a 5.413, b 7.542, c 7.687, α 116.1, β 91.0, γ 100.8
Co 0.867 0.308 0.494
Co 0.154 0.312 0.873
Co 0.489 0.842 0.200
Co 0.613 0.262 0.152
Co 0.204 0.646 0.487
Co 0.701 0.651 0.499
Co 0.369 0.305 0.485
Co 0.455 0.674 0.828
Co 0.579 0.098 0.756
Co 0.037 0.979 0.488
Co 0.041 0.983 0.968
Pb 0.905 0.611 0.064
O 0.246 0.825 0.004
O 0.332 0.169 0.639
O 0.066 0.132 0.345
O 0.735 0.838 0.012
O 0.860 0.176 0.647
O 0.573 0.135 0.331
O 0.849 0.164 0.959
O 0.006 0.829 0.638
O 0.220 0.789 0.334
O 0.430 0.554 0.000
O 0.492 0.806 0.661
O 0.740 0.793 0.341
O 0.894 0.466 0.349
O 0.409 0.460 0.345
O 0.659 0.503 0.646
O 0.179 0.496 0.634
O 0.341 0.148 0.953
Co has 4 to 6 O at 1.84–2.10 Å; Pb has 5 O at 2.26–2.53 Å; Co–Pb contacts of 2.71 Å.

The lowest states of the two searches for Co12PbO18, in the potential:
group  atoms  Å³/atom  meV/atom
P1        31     9.81       0.0
P1        31     9.82       0.9
P1        31     9.84       0.9
P1        62     9.79       2.6
Cm        62     9.78       5.3
P1        62     9.81       6.3
P1        31    10.15       6.6
P1        31    10.16       7.2
P1        62     9.85       8.3
P1        62     9.85       9.6
P1        31    10.16       9.9
C2        62     9.84      10.0

The lowest of them:
P1; a 4.840, b 4.843, c 15.058, α 83.8, β 86.9, γ 60.0
Co 0.762 0.707 0.612
Co 0.428 0.430 0.442
Co 0.761 0.560 0.048
Co 0.762 0.620 0.872
Co 0.428 0.279 0.894
Co 0.427 0.224 0.056
Co 0.095 0.992 0.755
Co 0.428 0.335 0.728
Co 0.095 0.103 0.428
Co 0.762 0.767 0.435
Co 0.095 0.048 0.590
Co 0.093 0.896 0.042
Pb 0.424 0.820 0.242
O 0.746 0.464 0.371
O 0.795 0.314 0.671
O 0.421 0.554 0.113
O 0.421 0.606 0.813
O 0.135 0.299 0.813
O 0.085 0.198 0.113
O 0.781 0.066 0.507
O 0.102 0.721 0.671
O 0.388 0.028 0.671
O 0.086 0.399 0.507
O 0.437 0.127 0.371
O 0.436 0.929 0.977
O 0.741 0.260 0.977
O 0.104 0.565 0.977
O 0.728 0.013 0.813
O 0.775 0.862 0.113
O 0.103 0.773 0.371
O 0.418 0.762 0.507
Co has 6 O at 1.88–2.26 Å; Pb has 6 O at 2.45–2.59 Å.

The lowest states of the two searches for Co13PbO18, in the potential:
group  atoms  Å³/atom  meV/atom
P1        64     9.72       0.0
P1        64     9.94       0.1
P1        64     9.96       0.6
P1        64     9.93       0.7
P1        64     9.89       1.4
P1        64    10.00       2.8
P1        64    10.12       6.4
P1        64    10.12       7.6
P1        64    10.01       9.4
P-1       64    10.06       9.7
P1        64    10.15       9.7
P1        32    10.07      10.1

The lowest of them:
P1; a 4.920, b 5.054, c 25.152, α 84.3, β 90.0, γ 89.9
Co 0.683 0.854 0.327
Co 0.684 0.926 0.185
Co 0.726 0.869 0.057
Co 0.744 0.663 0.450
Co 0.201 0.747 0.383
Co 0.164 0.921 0.256
Co 0.200 0.871 0.129
Co 0.199 0.353 0.328
Co 0.199 0.426 0.185
Co 0.156 0.369 0.057
Co 0.686 0.243 0.383
Co 0.718 0.421 0.256
Co 0.682 0.371 0.129
Co 0.184 0.087 0.859
Co 0.184 0.157 0.717
Co 0.245 0.087 0.594
Co 0.226 0.904 0.987
Co 0.700 0.977 0.915
Co 0.665 0.153 0.788
Co 0.701 0.104 0.661
Co 0.699 0.587 0.859
Co 0.699 0.656 0.716
Co 0.656 0.404 0.987
Co 0.183 0.477 0.915
Co 0.219 0.653 0.788
Co 0.186 0.601 0.661
Pb 0.192 0.179 0.478
Pb 0.693 0.632 0.566
O 0.543 0.893 0.397
O 0.541 0.205 0.314
O 0.342 0.704 0.314
O 0.793 0.803 0.256
O 0.541 0.264 0.198
O 0.341 0.764 0.198
O 0.544 0.032 0.115
O 0.107 0.777 0.454
O 0.772 0.281 0.455
O 0.339 0.391 0.398
O 0.888 0.550 0.356
O 0.995 0.049 0.355
O 0.091 0.303 0.256
O 0.887 0.649 0.157
O 0.995 0.149 0.157
O 0.339 0.532 0.115
O 0.099 0.985 0.057
O 0.783 0.485 0.057
O 0.044 0.124 0.929
O 0.042 0.438 0.846
O 0.842 0.938 0.846
O 0.293 0.035 0.788
O 0.041 0.494 0.730
O 0.843 0.993 0.730
O 0.044 0.265 0.646
O 0.599 0.020 0.987
O 0.283 0.520 0.987
O 0.839 0.624 0.929
O 0.387 0.782 0.887
O 0.496 0.282 0.887
O 0.591 0.535 0.788
O 0.388 0.881 0.688
O 0.495 0.379 0.689
O 0.839 0.763 0.646
O 0.607 0.205 0.590
O 0.272 0.711 0.589
Co has 3 to 6 O at 1.87–1.99 Å; Pb has 3 O at 2.20–2.30 Å.

The lowest of them:
P-1; a 4.901, b 5.746, c 8.484, α 99.1, β 96.0, γ 90.0
Co 2i 0.248 0.126 0.506
Co 2i 0.249 0.625 0.498
Pb 2i 0.791 0.539 0.153
Pb 2i 0.738 0.957 0.848
O 2i 0.568 0.593 0.376
O 2i 0.930 0.151 0.617
O 2i 0.444 0.901 0.620
O 2i 0.062 0.347 0.387
O 2i 0.510 0.250 0.996
Co has 6 O at 1.89–1.95 Å; Pb has 5 O at 2.26–2.70 Å.

The lowest states of the two searches for CoO2, in the potential:
group  atoms  Å³/atom  meV/atom
Pnnm       6     8.42       0.0
Pnnm       6     8.42       0.0
Pbcn      12     8.38       6.9
Pbcn      12     8.38       6.9
Pnma      24     8.76       7.0
Pnma      24     8.76       7.0
C2/m       9     8.85       9.1
C2/m       9     8.85       9.1
Pnma      12     9.07       9.2
Pnma      12     9.06       9.2
C2/m       6     8.73      14.6
C2/m       6     8.73      14.6

The lowest of them:
Pnnm; a 4.053, b 4.407, c 2.828, α 90.0, β 90.0, γ 90.0
Co 2d 0.000 0.500 0.500
O 4g 0.739 0.158 0.500
Co has 6 O at 1.84–1.85 Å.

The lowest states of the two searches for Co2O3, in the potential:
group  atoms  Å³/atom  meV/atom
R-3c      10     8.38       0.0
R-3c      10     8.38       0.0
C2/c      30     8.20      22.8
Pbcn      20     8.11      35.3
Pbcn      20     8.11      35.3
P1        30     8.53      50.1
P-1       20     9.41      60.9
P1        20     8.61      71.6
P1        20     8.61      71.6
Cc        30     8.69      82.1
R-3       10     8.95      82.2
R-3       10     8.95      82.2

The lowest of them:
R-3c; a 4.754, b 4.754, c 12.843, α 90.0, β 90.0, γ 120.0
Co 12c 0.667 0.333 0.181
O 18e 0.698 0.698 0.250
Co has 6 O at 1.88–1.91 Å.
